# The removal of an element for F3-1: Zn5SbSe4SCl3

Its self-consistent runs, the preliminary ones and those for corrections included. Energies and band edges depend on the cutoff and k-points, and different programs and functionals share no zero
| Program | Functional | Cutoff (eV) | Cell | Å³/atom | k-points | Energy (eV) | Pressure (GPa) | Largest force (eV/Å) |
| --- | --- | --- | --- | --- | --- | --- | --- | --- |
| VASP | r2scan+rvv10 (spin) | 500 | Sb4Cl12 | 31.305 | 6 | −187.30213 |  | 0.0543 |
| VASP | r2scan+rvv10 | 600 | Sb4Cl12 | 28.318 | 5 | −187.50376 | −0.001 | 0.0112 |
| VASP | r2scan+rvv10 | 600 | Sb4Cl12 | 28.318 | 16 | −187.50413 | 0.039 | 0.0092 |
| VASP | r2scan+rvv10 (spin) | 500 | Sb2S16Cl6 | 31.888 | 7 | −218.36594 |  | 0.1084 |
| VASP | r2scan+rvv10 | 600 | Sb2S16Cl6 | 26.210 | 4 | −218.97901 | 0.001 | 0.0194 |
| VASP | r2scan+rvv10 | 600 | Sb2S16Cl6 | 26.173 | 6 | −218.96739 | 0.004 | 0.0098 |
| VASP | r2scan+rvv10 | 600 | Sb2S16Cl6 | 26.173 | 26 | −218.97124 | 0.076 | 0.0084 |
